# A search for the first decomposition for F1-1: Na9CaCu9Hg6Pd2Br36

Its self-consistent runs, the preliminary ones and those for corrections included. Energies and band edges depend on the cutoff and k-points, and different programs and functionals share no zero
| Program | Functional | Cutoff (eV) | Cell | Å³/atom | k-points | Energy (eV) | Pressure (GPa) | Largest force (eV/Å) |
| --- | --- | --- | --- | --- | --- | --- | --- | --- |
| VASP | r2scan+rvv10 (spin) | 500 | Ca1Br2 | 35.056 | 20 | −44.69833 |  | 0.0141 |
| VASP | r2scan+rvv10 | 600 | Ca1Br2 | 32.363 | 12 | −44.72710 | −0.009 | 0.0012 |
| VASP | r2scan+rvv10 | 600 | Ca1Br2 | 32.318 | 12 | −44.72714 | −0.000 | 0.0004 |
| VASP | r2scan+rvv10 | 600 | Ca1Br2 | 32.318 | 60 | −44.73030 | −0.004 | 0.0033 |
| VASP | r2scan+rvv10 (spin) | 500 | Br4Cu3 | 24.373 | 6 | −86.81515 |  | 0.0419 |
| VASP | r2scan+rvv10 | 600 | Br4Cu3 | 23.673 | 8 | −86.79821 | 0.002 | 0.0011 |
| VASP | r2scan+rvv10 (spin) | 500 | Br4Cu3 | 23.673 | 10 | −86.76819 |  | 0.0186 |
| VASP | r2scan+rvv10 | 500 | Br4Cu3 | 23.673 | 10 | −86.76499 |  | 0.0056 |
| VASP | r2scan+rvv10 (spin) | 500 | Br4Cu3 | 23.673 | 18 | −86.76785 |  | 0.0176 |
| VASP | r2scan+rvv10 (spin) | 500 | Br8Cu6 | 23.673 | 13 | −173.54582 |  | 0.0093 |
| VASP | r2scan+rvv10 | 500 | Br4Cu3 | 23.673 | 14 | −86.76822 |  | 0.0040 |
| VASP | r2scan+rvv10 (spin) | 600 | Br4Cu3 | 23.673 | 20 | −86.77556 | 0.049 | 0.0066 |
| VASP | r2scan+rvv10 (spin) | 600 | Br4Cu3 | 23.673 | 20 | −86.77556 | 0.066 | 0.0067 |
| VASP | r2scan+rvv10 (spin) | 500 | Hg2Br4 | 34.572 | 9 | −152.83681 |  | 0.0221 |
| VASP | r2scan+rvv10 | 600 | Hg2Br4 | 32.119 | 7 | −152.87808 | 0.015 | 0.0023 |
| VASP | r2scan+rvv10 | 600 | Hg2Br4 | 32.093 | 7 | −152.87812 | 0.001 | 0.0008 |
| VASP | r2scan+rvv10 | 600 | Hg2Br4 | 32.093 | 32 | −152.90248 | −0.039 | 0.0151 |
| VASP | r2scan+rvv10 (spin) | 500 | Na1Br1 | 26.321 | 10 | −19.96829 |  | 0.0000 |
| VASP | r2scan+rvv10 | 600 | Na1Br1 | 25.461 | 8 | −19.97009 | 0.025 | 0.0000 |
| VASP | r2scan+rvv10 | 600 | Na1Br1 | 25.461 | 20 | −19.97332 | 0.043 | 0.0000 |
| VASP | r2scan+rvv10 (spin) | 500 | Pd4Br8 | 29.590 | 8 | −193.35502 |  | 0.1436 |
| VASP | r2scan+rvv10 | 600 | Pd4Br8 | 26.268 | 6 | −193.61720 | −0.023 | 0.0085 |
| VASP | r2scan+rvv10 | 600 | Pd4Br8 | 25.935 | 6 | −193.64694 | 0.055 | 0.0117 |
| VASP | r2scan+rvv10 | 600 | Pd4Br8 | 25.935 | 24 | −193.62685 | 0.113 | 0.0364 |
| VASP | r2scan+rvv10 (spin) | 500 | Hg1Pd3 | 16.171 | 12 | −112.62493 |  | 0.0000 |
| VASP | r2scan+rvv10 | 600 | Hg1Pd3 | 15.916 | 21 | −112.62459 | −0.029 | 0.0000 |
| VASP | r2scan+rvv10 (spin) | 500 | Hg1Pd3 | 15.916 | 48 | −112.59358 |  | 0.0000 |
| VASP | r2scan+rvv10 | 500 | Hg1Pd3 | 15.916 | 48 | −112.59358 |  | 0.0000 |
| VASP | r2scan+rvv10 | 600 | Hg1Pd3 | 15.916 | 180 | −112.63591 | −0.100 | 0.0000 |
| VASP | r2scan+rvv10 (spin) | 500 | Ca2Br4 | 33.044 | 10 | −89.39726 |  | 0.0088 |
| VASP | r2scan+rvv10 | 600 | Ca2Br4 | 32.119 | 9 | −89.41488 | 0.013 | 0.0070 |
| VASP | r2scan+rvv10 | 600 | Ca2Br4 | 32.119 | 30 | −89.42229 | 0.006 | 0.0086 |
| VASP | r2scan+rvv10 (spin) | 500 | Hg4Pd8 | 16.740 | 12 | −365.77310 |  | 0.0613 |
| VASP | r2scan+rvv10 | 600 | Hg4Pd8 | 16.401 | 12 | −365.93810 | 0.045 | 0.0126 |
| VASP | r2scan+rvv10 (spin) | 500 | Hg4Pd8 | 16.401 | 30 | −365.84496 |  | 0.0248 |
| VASP | r2scan+rvv10 | 500 | Hg4Pd8 | 16.401 | 30 | −365.84496 |  | 0.0243 |
| VASP | r2scan+rvv10 | 600 | Hg4Pd8 | 16.401 | 54 | −365.95079 | −0.085 | 0.0279 |
| VASP | r2scan+rvv10 (spin) | 500 | Hg3Pd5 | 16.907 | 14 | −253.15297 |  | 0.0484 |
| VASP | r2scan+rvv10 | 600 | Hg3Pd5 | 16.620 | 16 | −253.24622 | 0.018 | 0.0045 |
| VASP | r2scan+rvv10 (spin) | 500 | Hg3Pd5 | 16.620 | 39 | −253.19622 |  | 0.0222 |
| VASP | r2scan+rvv10 | 500 | Hg3Pd5 | 16.620 | 39 | −253.19622 |  | 0.0191 |
| VASP | r2scan+rvv10 | 600 | Hg3Pd5 | 16.620 | 64 | −253.26907 | −0.194 | 0.0175 |
| VASP | r2scan+rvv10 (spin) | 500 | Hg1Pd1 | 17.500 | 24 | −70.24455 |  | 0.0000 |
| VASP | r2scan+rvv10 | 600 | Hg1Pd1 | 17.203 | 60 | −70.27055 | −0.062 | 0.0000 |
| VASP | r2scan+rvv10 (spin) | 500 | Hg1Pd1 | 17.203 | 120 | −70.24544 |  | 0.0000 |
| VASP | r2scan+rvv10 | 500 | Hg1Pd1 | 17.203 | 120 | −70.24544 |  | 0.0000 |
| VASP | r2scan+rvv10 | 600 | Hg1Pd1 | 17.203 | 288 | −70.26401 | 0.210 | 0.0000 |
| VASP | r2scan+rvv10 (spin) | 500 | Ca1Na2Br4 | 30.550 | 11 | −84.62855 |  | 0.0292 |
| VASP | r2scan+rvv10 | 600 | Ca1Na2Br4 | 29.218 | 8 | −84.64713 | 0.040 | 0.0013 |
| VASP | r2scan+rvv10 | 600 | Ca1Na2Br4 | 29.218 | 24 | −84.65698 | 0.032 | 0.0034 |
| VASP | r2scan+rvv10 (spin) | 500 | Br3Cu2 | 25.634 | 15 | −62.24833 |  | 0.0645 |
| VASP | r2scan+rvv10 | 600 | Br3Cu2 | 24.327 | 19 | −62.25637 | 0.004 | 0.0127 |
| VASP | r2scan+rvv10 (spin) | 500 | Br3Cu2 | 24.327 | 26 | −62.25817 |  | 0.0196 |
| VASP | r2scan+rvv10 | 500 | Br3Cu2 | 24.327 | 26 | −62.24732 |  | 0.0163 |
| VASP | r2scan+rvv10 (spin) | 500 | Br3Cu2 | 24.327 | 26 | −62.24732 |  | 0.0152 |
| VASP | r2scan+rvv10 (spin) | 500 | Br6Cu4 | 24.327 | 24 | −124.51772 |  | 0.0254 |
| VASP | r2scan+rvv10 | 500 | Br3Cu2 | 24.327 | 30 | −62.25774 |  | 0.0250 |
| VASP | r2scan+rvv10 (spin) | 600 | Br3Cu2 | 24.327 | 77 | −62.25594 | 0.063 | 0.0241 |
| VASP | r2scan+rvv10 (spin) | 500 | Cu1Pd1 | 13.234 | 19 | −31.80326 |  | 0.0000 |
| VASP | r2scan+rvv10 | 600 | Cu1Pd1 | 13.066 | 40 | −31.85589 | 0.115 | 0.0000 |
| VASP | r2scan+rvv10 (spin) | 500 | Cu1Pd1 | 13.066 | 70 | −31.84622 |  | 0.0000 |
| VASP | r2scan+rvv10 | 500 | Cu1Pd1 | 13.066 | 70 | −31.84622 |  | 0.0000 |
| VASP | r2scan+rvv10 | 600 | Cu1Pd1 | 13.066 | 168 | −31.85697 | 0.008 | 0.0000 |
| VASP | r2scan+rvv10 (spin) | 500 | Cu21Pd7 | 12.373 | 6 | −371.77653 |  | 0.0445 |
| VASP | r2scan+rvv10 | 600 | Cu21Pd7 | 12.196 | 9 | −371.82472 | −0.159 | 0.0083 |
| VASP | r2scan+rvv10 (spin) | 500 | Cu21Pd7 | 12.196 | 16 | −371.70389 |  | 0.0214 |
| VASP | r2scan+rvv10 | 500 | Cu21Pd7 | 12.196 | 16 | −371.70387 |  | 0.0242 |
| VASP | r2scan+rvv10 | 600 | Cu21Pd7 | 12.196 | 25 | −371.74297 | 0.692 | 0.0150 |
